# A search for the first reaction for S6: Tl4Bi3Sb13

Its self-consistent runs, the preliminary ones and those for corrections included. Energies and band edges depend on the cutoff and k-points, and different programs and functionals share no zero
| Program | Functional | Cutoff (eV) | Cell | Å³/atom | k-points | Energy (eV) | Pressure (GPa) | Largest force (eV/Å) |
| --- | --- | --- | --- | --- | --- | --- | --- | --- |
| VASP | r2scan+rvv10 (spin) | 500 | Sb1Bi1 | 33.947 | 13 | −83.26436 |  | 0.1441 |
| VASP | r2scan+rvv10 | 600 | Sb1Bi1 | 33.571 | 13 | −83.28290 | 0.007 | 0.0181 |
| VASP | r2scan+rvv10 | 600 | Sb1Bi1 | 33.571 | 44 | −83.22922 | 0.111 | 0.2502 |
| VASP | r2scan+rvv10 | 600 | Sb1Bi1 | 33.233 | 44 | −83.23636 | −0.015 | 0.0023 |
| VASP | r2scan+rvv10 (spin) | 500 | Tl6Sb2 | 32.352 | 9 | −366.47746 |  | 0.0326 |
| VASP | r2scan+rvv10 | 600 | Tl6Sb2 | 30.336 | 9 | −366.65388 | 0.043 | 0.0132 |
| VASP | r2scan+rvv10 | 600 | Tl6Sb2 | 30.336 | 40 | −366.58746 | 0.023 | 0.0115 |
| VASP | r2scan+rvv10 (spin) | 500 | Ba4F10 | 16.908 | 8 | −188.24522 |  | 0.0803 |
| VASP | r2scan+rvv10 (spin) | 600 | Ba4F10 | 16.628 | 12 | −188.27629 | −0.018 | 0.0041 |
| VASP | r2scan+rvv10 | 500 | Ba4F10 | 16.628 | 17 | −187.78075 |  | 0.1498 |
| VASP | r2scan+rvv10 (spin) | 500 | Ba4F10 | 16.628 | 17 | −188.26389 |  | 0.0236 |
| VASP | r2scan+rvv10 (spin) | 500 | Ba4F10 | 16.628 | 17 | −187.78080 |  | 0.1493 |
| VASP | r2scan+rvv10 (spin) | 500 | Ba4F10 | 16.628 | 17 | −188.25909 |  | 0.0330 |
| VASP | r2scan+rvv10 (spin) | 500 | Ba4F10 | 16.628 | 17 | −188.25836 |  | 0.0349 |
| VASP | r2scan+rvv10 (spin) | 500 | Ba4F10 | 16.628 | 17 | −188.26387 |  | 0.0210 |
| VASP | r2scan+rvv10 (spin) | 500 | Ba8F20 | 16.628 | 12 | −376.52258 |  | 0.0342 |
| VASP | r2scan+rvv10 (spin) | 600 | Ba4F10 | 16.628 | 42 | −188.26667 | −0.035 | 0.0606 |
| VASP | r2scan+rvv10 (spin) | 500 | Ba1F2 | 19.762 | 10 | −45.63153 |  | 0.0000 |
| VASP | r2scan+rvv10 | 600 | Ba1F2 | 19.520 | 8 | −45.62520 | 0.014 | 0.0000 |
| VASP | r2scan+rvv10 | 600 | Ba1F2 | 19.520 | 20 | −45.62528 | −0.003 | 0.0000 |
| VASP | r2scan+rvv10 (spin) | 500 | Ba4F8 | 17.914 | 10 | −182.44329 |  | 0.0223 |
| VASP | r2scan+rvv10 | 600 | Ba4F8 | 17.558 | 8 | −182.44201 | 0.010 | 0.0231 |
| VASP | r2scan+rvv10 | 600 | Ba4F8 | 17.558 | 28 | −182.44258 | −0.004 | 0.0231 |
| VASP | r2scan+rvv10 (spin) | 500 | Ba2F4 | 17.015 | 10 | −90.81487 |  | 0.0000 |
| VASP | r2scan+rvv10 | 600 | Ba2F4 | 16.470 | 8 | −90.82953 | 0.026 | 0.0000 |
| VASP | r2scan+rvv10 | 600 | Ba2F4 | 16.470 | 24 | −90.82941 | −0.006 | 0.0000 |
| VASP | r2scan+rvv10 (spin) | 500 | Ba2Sb6 | 35.894 | 8 | −212.17400 |  | 0.2271 |
| VASP | r2scan+rvv10 | 600 | Ba2Sb6 | 34.896 | 13 | −212.24590 | 0.001 | 0.0056 |
| VASP | r2scan+rvv10 | 600 | Ba2Sb6 | 34.896 | 54 | −212.22138 | 0.039 | 0.0674 |
| VASP | r2scan+rvv10 (spin) | 500 | Ba2Tl2F6 | 23.310 | 6 | −208.39738 |  | 0.0216 |
| VASP | r2scan+rvv10 | 600 | Ba2Tl2F6 | 21.046 | 4 | −208.52829 | 0.013 | 0.0062 |
| VASP | r2scan+rvv10 | 600 | Ba2Tl2F6 | 21.043 | 4 | −208.52816 | −0.003 | 0.0009 |
| VASP | r2scan+rvv10 | 600 | Ba2Tl2F6 | 21.043 | 16 | −208.52863 | −0.017 | 0.0006 |
| VASP | r2scan+rvv10 (spin) | 500 | Sb11Bi1 | 31.934 | 8 | −336.37025 |  | 0.1683 |
| VASP | r2scan+rvv10 | 600 | Sb11Bi1 | 31.731 | 8 | −336.43074 | −0.032 | 0.0212 |
| VASP | r2scan+rvv10 | 600 | Sb11Bi1 | 31.731 | 24 | −336.41964 | −0.127 | 0.1569 |
| VASP | r2scan+rvv10 | 600 | Sb11Bi1 | 31.731 | 46 | −336.48697 | −0.157 | 0.1338 |
| VASP | r2scan+rvv10 | 600 | Sb11Bi1 | 31.342 | 46 | −336.51599 | −0.066 | 0.0127 |
| VASP | r2scan+rvv10 (spin) | 500 | Bi6Sb4 | 34.789 | 8 | −448.69453 |  | 0.1855 |
| VASP | r2scan+rvv10 | 600 | Bi6Sb4 | 33.367 | 8 | −448.97139 | 0.031 | 0.0186 |
| VASP | r2scan+rvv10 | 600 | Bi6Sb4 | 33.380 | 8 | −448.97145 | 0.038 | 0.0106 |
| VASP | r2scan+rvv10 | 600 | Bi6Sb4 | 33.380 | 24 | −448.43006 | 0.116 | 0.2086 |
| VASP | r2scan+rvv10 | 600 | Bi6Sb4 | 33.717 | 24 | −448.57263 | 0.048 | 0.0190 |
| VASP | r2scan+rvv10 (spin) | 500 | Sb2Tl4 | 32.585 | 9 | −261.19098 |  | 0.1098 |
| VASP | r2scan+rvv10 | 600 | Sb2Tl4 | 31.508 | 9 | −261.26289 | 0.011 | 0.0140 |
| VASP | r2scan+rvv10 | 600 | Sb2Tl4 | 31.862 | 15 | −261.24005 | −0.010 | 0.0012 |
| VASP | r2scan+rvv10 | 600 | Sb2Tl4 | 31.525 | 9 | −261.26275 | 0.066 | 0.0154 |
| VASP | r2scan+rvv10 | 600 | Sb2Tl4 | 31.824 | 15 | −261.23956 | 0.000 | 0.0151 |
| VASP | r2scan+rvv10 | 600 | Sb2Tl4 | 31.528 | 9 | −261.26301 | −0.006 | 0.0058 |
| VASP | r2scan+rvv10 | 600 | Sb2Tl4 | 31.625 | 69 | −261.26503 | −0.006 | 0.0086 |
| VASP | r2scan+rvv10 | 600 | Sb2Tl4 | 31.625 | 69 | −261.26504 | 0.006 | 0.0082 |
| VASP | r2scan+rvv10 (spin) | 500 | Bi8Sb4 | 35.161 | 7 | −564.42880 |  | 0.1043 |
| VASP | r2scan+rvv10 | 600 | Bi8Sb4 | 33.910 | 7 | −564.65318 | −0.038 | 0.0221 |
| VASP | r2scan+rvv10 | 600 | Bi8Sb4 | 33.870 | 7 | −564.65317 | −0.005 | 0.0098 |
| VASP | r2scan+rvv10 | 600 | Bi8Sb4 | 33.870 | 22 | −564.18102 | 0.103 | 0.1624 |
| VASP | r2scan+rvv10 | 600 | Bi8Sb4 | 34.200 | 22 | −564.31997 | −0.031 | 0.0161 |
| VASP | r2scan+rvv10 (spin) | 500 | Tl12Bi3Sb1 | 31.162 | 6 | −830.12433 |  | 0.1860 |
| VASP | r2scan+rvv10 | 600 | Tl12Bi3Sb1 | 29.971 | 6 | −830.85238 | −0.009 | 0.0197 |
| VASP | r2scan+rvv10 | 600 | Tl12Bi3Sb1 | 29.971 | 20 | −830.41994 | 0.160 | 0.0234 |
| VASP | r2scan+rvv10 (spin) | 500 | Tl9Bi2Sb1 | 31.111 | 6 | −614.73588 |  | 0.1632 |
| VASP | r2scan+rvv10 | 600 | Tl9Bi2Sb1 | 30.003 | 6 | −615.00849 | −0.008 | 0.0035 |
| VASP | r2scan+rvv10 | 600 | Tl9Bi2Sb1 | 30.003 | 24 | −614.74228 | 0.035 | 0.0141 |
